# More states and competing phases in DFT: KRbAgSn3F9

DFT here is VASP in r²SCAN+rVV10.

Ag3Sn, as DFT relaxed it:
Pmmn (origin choice 1); a 4.792, b 5.969, c 5.178, α 90.0, β 90.0, γ 90.0
Ag 2b 0.500 0.000 0.673
Ag 4e 0.000 0.251 0.837
Sn 2a 0.000 0.000 0.331
Ag has 12 neighbours at 2.93–3.03 Å; Sn has 12 neighbours at 2.95–3.02 Å.

The relaxation of Ag3Sn on the coarser k-mesh, printed by the script:
step   energy/eV  volume/Å³  force/(eV/Å)  pressure/GPa  cycles
   1   -161.1752    150.964        0.0704        -1.856      11
   2  -161.20093    147.855        0.0694         0.345      11
   3  -161.17981    147.215        0.1046         0.724      11
   4   -161.2056    148.422        0.0082        -0.163      12
   5  -161.20674    148.234        0.0102        -0.034      14
   6  -161.17213    148.234        0.0966          0.11      10
   7  -161.19965    147.426        0.0332         0.413      11
   8   -161.2022    148.168        0.0191        -0.083      12
   9  -161.20295    148.124        0.0061        -0.056      13

VASP's OSZICAR for Ag3Sn, on the final 7×7×6 k-mesh:
       N       E                     dE             d eps       ncg     rms          rms(c)
DAV:   1    -0.161201143315E+03   -0.16120E+03   -0.30202E+00 18704   0.197E+01    0.151E+00
DAV:   2    -0.161207687994E+03   -0.65447E-02   -0.28086E-01 21168   0.640E+00    0.106E+00
DAV:   3    -0.161207774044E+03   -0.86050E-04   -0.29706E-02 18520   0.167E+00    0.302E-01
DAV:   4    -0.161208326827E+03   -0.55278E-03   -0.61810E-03 20936   0.102E+00    0.865E-02
DAV:   5    -0.161208322683E+03    0.41431E-05   -0.52492E-04 19312   0.281E-01    0.387E-02
DAV:   6    -0.161208298646E+03    0.24037E-04   -0.17110E-04 19496   0.160E-01    0.132E-02
DAV:   7    -0.161208293919E+03    0.47277E-05   -0.15882E-05 11888   0.446E-02    0.541E-03
DAV:   8    -0.161208280589E+03    0.13329E-04   -0.41061E-06  8600   0.354E-02    0.174E-03
DAV:   9    -0.161208282464E+03   -0.18745E-05   -0.12285E-06  7184   0.288E-02
   1 F= -.16120828E+03 E0= -.16120299E+03  d E =-.105914E-01

Ag5Sn, as DFT relaxed it:
R32; a 5.116, b 5.116, c 14.239, α 90.0, β 90.0, γ 120.0
Ag 6c 0.333 0.667 0.333
Ag 9e 0.665 0.998 0.167
Sn 3a 0.000 0.000 0.000
Ag has 12 neighbours at 2.91–2.96 Å; Sn has 12 neighbours at 2.93–2.95 Å.

The relaxation of Ag5Sn on the coarser k-mesh, printed by the script:
step   energy/eV  volume/Å³  force/(eV/Å)  pressure/GPa  cycles
   1  -118.07376     109.69        0.0237        -1.891       9
   2  -118.08824    107.299        0.0089         0.259      14
   3  -118.08852    107.579        0.0021        -0.008      12

VASP's OSZICAR for Ag5Sn, on the final 8×9×7 k-mesh:
       N       E                     dE             d eps       ncg     rms          rms(c)
DAV:   1    -0.118145745430E+03   -0.11815E+03   -0.19266E+00 60600   0.158E+01    0.171E+00
DAV:   2    -0.118105372031E+03    0.40373E-01   -0.22305E-01 62456   0.615E+00    0.916E-01
DAV:   3    -0.118106249118E+03   -0.87709E-03   -0.17219E-02 61584   0.127E+00    0.492E-01
DAV:   4    -0.118105451242E+03    0.79788E-03   -0.38937E-03 54176   0.864E-01    0.651E-02
DAV:   5    -0.118105457151E+03   -0.59085E-05   -0.57957E-04 66412   0.332E-01    0.327E-02
DAV:   6    -0.118105470198E+03   -0.13047E-04   -0.42908E-05 59428   0.869E-02    0.148E-02
DAV:   7    -0.118105453760E+03    0.16438E-04   -0.13796E-05 31692   0.371E-02    0.314E-03
DAV:   8    -0.118105453895E+03   -0.13495E-06   -0.22721E-06 28864   0.270E-02
   1 F= -.11810545E+03 E0= -.11810067E+03  d E =-.955945E-02

RbSn2F5, as DFT relaxed it:
P1; a 7.234, b 10.038, c 12.585, α 90.2, β 90.9, γ 90.2
Rb 0.497 0.002 0.494
Rb 0.505 0.029 0.161
Rb 0.019 0.006 0.660
Rb 0.002 0.007 0.992
Rb 0.003 0.975 0.328
Rb 0.506 0.976 0.833
Sn 0.656 0.665 0.336
Sn 0.681 0.664 0.992
Sn 0.350 0.335 0.331
Sn 0.153 0.668 0.154
Sn 0.175 0.664 0.818
Sn 0.177 0.659 0.495
Sn 0.823 0.329 0.477
Sn 0.875 0.336 0.162
Sn 0.848 0.335 0.826
Sn 0.685 0.665 0.659
Sn 0.346 0.339 0.998
Sn 0.321 0.335 0.673
F 0.913 0.301 0.988
F 0.677 0.863 0.020
F 0.637 0.865 0.320
F 0.565 0.303 0.109
F 0.658 0.275 0.334
F 0.407 0.298 0.498
F 0.323 0.134 0.328
F 0.175 0.282 0.152
F 0.222 0.709 0.329
F 0.196 0.867 0.149
F 0.179 0.859 0.506
F 0.144 0.864 0.828
F 0.064 0.294 0.602
F 0.151 0.276 0.812
F 0.002 0.705 0.660
F 0.033 0.305 0.367
F 0.893 0.713 0.214
F 0.879 0.702 0.441
F 0.858 0.136 0.169
F 0.828 0.129 0.493
F 0.824 0.134 0.813
F 0.741 0.712 0.833
F 0.688 0.866 0.650
F 0.560 0.305 0.877
F 0.508 0.704 0.485
F 0.388 0.716 0.708
F 0.401 0.715 0.933
F 0.372 0.137 0.673
F 0.334 0.137 0.986
F 0.991 0.706 0.004
Rb has 7 to 9 F at 2.71–3.22 Å; Sn has 3 or 4 F at 2.01–2.38 Å.

The relaxation of RbSn2F5 on the coarser k-mesh, printed by the script:
step   energy/eV  volume/Å³  force/(eV/Å)  pressure/GPa  cycles
   1  -597.06746    959.568         0.093        -0.893      24
   2  -597.14673    940.632        0.0894        -0.663       5
   3  -597.24666    918.143        0.0645        -0.138      37
   4   -597.2864    909.181        0.1179         0.029      26
   5  -597.30331    904.894        0.2459         0.066      32
   6  -597.30931    900.437        0.2528         0.247      19
   7   -597.3099     906.84        0.3126        -0.251      23
   8  -597.32614    909.991        0.2156        -0.231      21
   9  -597.32661    906.776        0.1542         0.013      24
  10  -597.35201    903.998        0.1448         0.705      19
  11  -597.27717    919.969        0.2981        -0.224      26
  12  -597.35229    918.845        0.1416        -0.335      16
  13  -597.35048    917.587        0.1788        -0.291      19
  14  -597.35576    918.845        0.1409        -0.251      20
  15  -597.35642    900.578         0.145         0.068      33
  16  -597.38363    909.022         0.064         0.072      29
  17  -597.38783    914.612        0.0487        -0.082      25
  18  -597.39404    912.869        0.0802        -0.047       5
  19  -597.39626     906.23        0.0651         0.042      25
  20   -597.4012     907.86        0.0354         0.053       5
  21  -597.40265    913.393        0.0646        -0.049      20
  22  -597.40568    909.801        0.0354         0.075      45
  23  -597.40862     914.03        0.0403        -0.037      22
  24    -597.409    913.735        0.0391        -0.034      27

VASP's OSZICAR for RbSn2F5, on the final 3×3×2 k-mesh:
       N       E                     dE             d eps       ncg     rms          rms(c)
DAV:   1    -0.625104373997E+03   -0.62510E+03   -0.22547E+02 10230   0.197E+02    0.585E+01
DAV:   2    -0.596827908311E+03    0.28276E+02   -0.79307E+01 10440   0.198E+02    0.286E+01
DAV:   3    -0.597896095519E+03   -0.10682E+01   -0.18712E+01 10005   0.244E+01    0.161E+01
DAV:   4    -0.597557315505E+03    0.33878E+00   -0.34084E+00 10800   0.181E+01    0.493E+00
DAV:   5    -0.597432010154E+03    0.12531E+00   -0.92773E-01 10650   0.128E+01    0.347E+00
DAV:   6    -0.597465060955E+03   -0.33051E-01   -0.45428E-01 10800   0.414E+00    0.600E+00
DAV:   7    -0.597403103197E+03    0.61958E-01   -0.21544E-01 10530   0.459E+00    0.148E+00
DAV:   8    -0.597413237354E+03   -0.10134E-01   -0.90213E-02 10800   0.176E+00    0.143E+00
DAV:   9    -0.597414612822E+03   -0.13755E-02   -0.14225E-02 10800   0.578E-01    0.180E+00
DAV:  10    -0.597415844642E+03   -0.12318E-02   -0.67706E-03 10800   0.516E-01    0.267E+00
DAV:  11    -0.597415632189E+03    0.21245E-03   -0.65896E-03 10800   0.526E-01    0.454E+00
DAV:  12    -0.597413894315E+03    0.17379E-02   -0.18963E-02 10680   0.165E+00    0.176E+00
DAV:  13    -0.597415645068E+03   -0.17508E-02   -0.19631E-02 10755   0.129E+00    0.619E+00
DAV:  14    -0.597415754521E+03   -0.10945E-03   -0.46333E-03 10530   0.343E-01    0.585E+00
DAV:  15    -0.597415710789E+03    0.43732E-04   -0.67550E-04 10305   0.169E-01    0.636E+00
DAV:  16    -0.597417706301E+03   -0.19955E-02   -0.17089E-03 10650   0.499E-01    0.816E+00
DAV:  17    -0.597414012817E+03    0.36935E-02   -0.48893E-03 10650   0.112E+00    0.567E+00
DAV:  18    -0.597413386013E+03    0.62680E-03   -0.18795E-02 10800   0.152E+00    0.816E-01
DAV:  19    -0.597413832443E+03   -0.44643E-03   -0.39888E-03 10800   0.383E-01    0.486E-01
DAV:  20    -0.597413988754E+03   -0.15631E-03   -0.88773E-04 10575   0.141E-01    0.736E-01
DAV:  21    -0.597413879125E+03    0.10963E-03   -0.26795E-04  8040   0.169E-01    0.392E-01
DAV:  22    -0.597413786953E+03    0.92172E-04   -0.14257E-04  7635   0.115E-01    0.245E-01
DAV:  23    -0.597413740884E+03    0.46069E-04   -0.97487E-05  5100   0.795E-02    0.265E-01
DAV:  24    -0.597413715102E+03    0.25782E-04   -0.19932E-04  7455   0.158E-01    0.605E-01
DAV:  25    -0.597413760020E+03   -0.44918E-04   -0.23769E-04  7170   0.171E-01    0.902E-01
DAV:  26    -0.597413777335E+03   -0.17315E-04   -0.46816E-05  4395   0.601E-02    0.632E-01
DAV:  27    -0.597413812631E+03   -0.35296E-04   -0.10469E-04  6105   0.108E-01    0.563E-02
DAV:  28    -0.597413846656E+03   -0.34025E-04   -0.11425E-04  5310   0.666E-02    0.203E-01
DAV:  29    -0.597413866716E+03   -0.20060E-04   -0.26282E-05  3555   0.685E-02    0.219E-01
DAV:  30    -0.597413876548E+03   -0.98317E-05   -0.10397E-05  3180   0.604E-02
   1 F= -.59741388E+03 E0= -.59741388E+03  d E =-.125977E-13

Ag7Sn, as DFT relaxed it:
Fm-3m; a 8.266, b 8.266, c 8.266, α 90.0, β 90.0, γ 90.0
Ag 24d 0.000 0.250 0.750
Ag 4b 0.500 0.000 0.000
Sn 4a 0.000 0.000 0.000
Ag has 12 neighbours at 2.92 Å; Sn has 12 neighbours at 2.92 Å.

The relaxation of Ag7Sn on the coarser k-mesh, printed by the script:
step   energy/eV  volume/Å³  force/(eV/Å)  pressure/GPa  cycles
   1  -155.45869    145.891             0        -3.028       8
   2  -155.49753    142.993             0        -1.147      12
   3  -155.50379      141.2             0          0.16      13

VASP's OSZICAR for Ag7Sn, on the final 7×7×7 k-mesh:
       N       E                     dE             d eps       ncg     rms          rms(c)
DAV:   1    -0.155631724113E+03   -0.15563E+03   -0.27388E+00  6120   0.157E+01    0.206E+00
DAV:   2    -0.155571380085E+03    0.60344E-01   -0.33319E-01  6688   0.645E+00    0.108E+00
DAV:   3    -0.155571717715E+03   -0.33763E-03   -0.17613E-02  5848   0.116E+00    0.560E-01
DAV:   4    -0.155570213563E+03    0.15042E-02   -0.51253E-03  5808   0.812E-01    0.617E-02
DAV:   5    -0.155570269226E+03   -0.55663E-04   -0.54563E-04  6904   0.271E-01    0.363E-02
DAV:   6    -0.155570280315E+03   -0.11089E-04   -0.40795E-05  5720   0.687E-02    0.148E-02
DAV:   7    -0.155570268904E+03    0.11411E-04   -0.13901E-05  3328   0.329E-02    0.331E-03
DAV:   8    -0.155570271213E+03   -0.23096E-05   -0.19040E-06  2488   0.236E-02
   1 F= -.15557027E+03 E0= -.15556298E+03  d E =-.145821E-01

Ag8Sn, as DFT relaxed it:
I4/mmm; a 8.633, b 8.633, c 4.259, α 90.0, β 90.0, γ 90.0
Ag 8h 0.831 0.169 0.500
Ag 8i 0.164 0.500 0.500
Sn 2a 0.000 0.000 0.000
Ag has 12 neighbours at 2.83–2.97 Å; Sn has 12 neighbours at 2.90–2.97 Å.

The relaxation of Ag8Sn on the coarser k-mesh, printed by the script:
step   energy/eV  volume/Å³  force/(eV/Å)  pressure/GPa  cycles
   1  -174.27328    162.556        0.0249        -2.375       9
   2   -174.3045    158.288        0.0244          0.37      11
   3  -174.30703    158.498        0.0124         0.172      11
   4    -174.308    158.898         0.005        -0.106      13
   5  -174.30791    158.735         0.004        -0.003      12

VASP's OSZICAR for Ag8Sn, on the final 9×6×6 k-mesh:
       N       E                     dE             d eps       ncg     rms          rms(c)
DAV:   1    -0.174405068067E+03   -0.17441E+03   -0.33781E+00 27812   0.172E+01    0.216E+00
DAV:   2    -0.174343542921E+03    0.61525E-01   -0.34329E-01 29340   0.717E+00    0.116E+00
DAV:   3    -0.174343971186E+03   -0.42827E-03   -0.40416E-02 30052   0.202E+00    0.579E-01
DAV:   4    -0.174342429284E+03    0.15419E-02   -0.73515E-03 24100   0.117E+00    0.121E-01
DAV:   5    -0.174342151805E+03    0.27748E-03   -0.11382E-03 31564   0.386E-01    0.353E-02
DAV:   6    -0.174342176306E+03   -0.24501E-04   -0.75778E-05 22124   0.741E-02    0.203E-02
DAV:   7    -0.174342160576E+03    0.15730E-04   -0.30855E-05 18780   0.491E-02    0.319E-03
DAV:   8    -0.174342161017E+03   -0.44135E-06   -0.25959E-06 11068   0.301E-02
   1 F= -.17434216E+03 E0= -.17433674E+03  d E =-.108477E-01

Ag4Sn, as DFT relaxed it:
I4/m; a 6.535, b 6.535, c 4.249, α 90.0, β 90.0, γ 90.0
Ag 8h 0.196 0.601 0.000
Sn 2a 0.000 0.000 0.000
Ag has 12 neighbours at 2.88–2.98 Å; Sn has 12 neighbours at 2.90–2.98 Å.

The relaxation of Ag4Sn on the coarser k-mesh, printed by the script:
step  energy/eV  volume/Å³  force/(eV/Å)  pressure/GPa  cycles
   1  -99.28071     93.461        0.0112        -2.726      10
   2  -99.29319     90.329        0.0159         0.602      11
   3  -99.30868     90.174        0.0058         0.584      11
   4  -99.31002     90.973        0.0032         -0.28      13
   5  -99.31036     90.724        0.0027         0.003      12

VASP's OSZICAR for Ag4Sn, on the final 9×7×7 k-mesh:
       N       E                     dE             d eps       ncg     rms          rms(c)
DAV:   1    -0.993416892181E+02   -0.99342E+02   -0.16087E+00 43080   0.158E+01    0.149E+00
DAV:   2    -0.993143814257E+02    0.27308E-01   -0.17412E-01 46256   0.569E+00    0.843E-01
DAV:   3    -0.993150806209E+02   -0.69920E-03   -0.11299E-02 40856   0.110E+00    0.437E-01
DAV:   4    -0.993146987962E+02    0.38182E-03   -0.33516E-03 39464   0.786E-01    0.590E-02
DAV:   5    -0.993147111331E+02   -0.12337E-04   -0.48618E-04 46584   0.342E-01    0.305E-02
DAV:   6    -0.993147186491E+02   -0.75160E-05   -0.41148E-05 45128   0.823E-02    0.133E-02
DAV:   7    -0.993147045222E+02    0.14127E-04   -0.14145E-05 26672   0.355E-02    0.352E-03
DAV:   8    -0.993147069113E+02   -0.23891E-05   -0.16889E-06 20688   0.199E-02    0.130E-03
DAV:   9    -0.993147055711E+02    0.13402E-05   -0.61587E-07 17464   0.163E-02
   1 F= -.99314706E+02 E0= -.99311875E+02  d E =-.566128E-02

Sn7F16, as DFT relaxed it:
C2/c; a 18.081, b 7.632, c 10.960, α 90.0, β 91.2, γ 90.0
Sn 4e 0.000 0.334 0.250
Sn 8f 0.928 0.172 0.609
Sn 8f 0.647 0.893 0.530
Sn 8f 0.794 0.910 0.822
F 8f 0.763 0.632 0.593
F 8f 0.839 0.341 0.543
F 8f 0.848 0.141 0.749
F 8f 0.926 0.514 0.209
F 8f 0.537 0.841 0.082
F 8f 0.778 0.507 0.343
F 8f 0.927 0.152 0.204
F 8f 0.629 0.509 0.015
Sn has 3 to 6 F at 1.97–2.33 Å.

The relaxation of Sn7F16 on the coarser k-mesh, printed by the script:
step   energy/eV  volume/Å³  force/(eV/Å)  pressure/GPa  cycles
   1  -545.95563    796.901        0.0676        -1.197      13
   2  -546.03525     781.05        0.0771        -0.753      11
   3  -546.09084    762.826        0.0339        -0.112      13
   4  -546.09434    754.541        0.0254         0.146      14
   5  -546.09862    756.277        0.0103         0.183      13
   6  -546.03769    774.664        0.0905        -0.666      15
   7  -546.09938    760.164        0.0124        -0.107      13
   8  -546.09962    758.515        0.0061        -0.061      13
   9  -546.09343    753.346        0.0118         0.157      13
  10  -546.09827    756.545        0.0473        -0.122      48
  11  -546.09554    753.587        0.0315         0.213      14
  12  -546.09839    755.992         0.014         0.103      17

VASP's OSZICAR for Sn7F16, on the final 4×3×2 k-mesh:
       N       E                     dE             d eps       ncg     rms          rms(c)
DAV:   1    -0.545901706085E+03   -0.54590E+03   -0.97772E+00 12032   0.315E+01    0.265E+00
DAV:   2    -0.546040164955E+03   -0.13846E+00   -0.17063E+00 13936   0.103E+01    0.234E+00
DAV:   3    -0.546076561325E+03   -0.36396E-01   -0.14394E-01 14368   0.252E+00    0.187E+00
DAV:   4    -0.546111394165E+03   -0.34833E-01   -0.12187E-01 14160   0.274E+00    0.318E-01
DAV:   5    -0.546111391545E+03    0.26202E-05   -0.16294E-02 14448   0.127E+00    0.178E-01
DAV:   6    -0.546111426405E+03   -0.34860E-04   -0.58993E-03 14320   0.773E-01    0.103E-01
DAV:   7    -0.546111322576E+03    0.10383E-03   -0.73614E-04 13576   0.508E-01    0.520E-02
DAV:   8    -0.546111044259E+03    0.27832E-03   -0.58048E-04 12072   0.247E-01    0.329E-02
DAV:   9    -0.546110851922E+03    0.19234E-03   -0.14216E-04  8064   0.132E-01    0.213E-02
DAV:  10    -0.546110858606E+03   -0.66839E-05   -0.19736E-05  4952   0.118E-01
   1 F= -.54611086E+03 E0= -.54611086E+03  d E =-.813579E-11

Ag13Sn2, as DFT relaxed it:
P-1; a 5.085, b 7.195, c 7.743, α 71.8, β 83.3, γ 88.8
Ag 2i 0.666 0.334 0.001
Ag 1a 0.000 0.000 0.000
Ag 2i 0.272 0.535 0.396
Ag 2i 0.138 0.271 0.195
Ag 2i 0.397 0.797 0.603
Ag 2i 0.464 0.935 0.194
Ag 2i 0.796 0.595 0.193
Sn 2i 0.923 0.857 0.395
Ag has 12 neighbours at 2.84–3.05 Å; Sn has 12 neighbours at 2.89–3.15 Å.

The relaxation of Ag13Sn2 on the coarser k-mesh, printed by the script:
step   energy/eV  volume/Å³  force/(eV/Å)  pressure/GPa  cycles
   1  -292.39968    274.044        0.1466        -2.421      11
   2  -292.45735    266.761        0.0278         0.186      12
   3  -292.45582     266.04        0.0514         0.479      11
   4  -292.46581    267.466        0.0121        -0.128      13
   5  -292.46592    267.116        0.0148         0.039      14
   6  -292.34509    267.116        0.1083         0.056      11
   7  -292.35254    267.165        0.0109         0.028      13

VASP's OSZICAR for Ag13Sn2, on the final 7×5×5 k-mesh:
       N       E                     dE             d eps       ncg     rms          rms(c)
DAV:   1    -0.292391604872E+03   -0.29239E+03   -0.49479E+00 48912   0.173E+01    0.223E+00
DAV:   2    -0.292365405638E+03    0.26199E-01   -0.48568E-01 54720   0.680E+00    0.140E+00
DAV:   3    -0.292364722716E+03    0.68292E-03   -0.62845E-02 51488   0.163E+00    0.609E-01
DAV:   4    -0.292363676223E+03    0.10465E-02   -0.11202E-02 47600   0.117E+00    0.128E-01
DAV:   5    -0.292363490568E+03    0.18565E-03   -0.15936E-03 50914   0.419E-01    0.457E-02
DAV:   6    -0.292363546726E+03   -0.56159E-04   -0.32521E-04 52800   0.145E-01    0.313E-02
DAV:   7    -0.292363536182E+03    0.10544E-04   -0.43358E-05 30730   0.573E-02    0.783E-03
DAV:   8    -0.292363512515E+03    0.23668E-04   -0.74452E-06 18672   0.431E-02    0.232E-03
DAV:   9    -0.292363513892E+03   -0.13774E-05   -0.33550E-06 17378   0.379E-02
   1 F= -.29236351E+03 E0= -.29235244E+03  d E =-.221445E-01
